# Local structure and the atoms' vibrations: Hg2Ge3Ru3Pb4F44, polymorph S150

The nominal charges in Hg2Ge3Ru3Pb4F44 are Hg +2, Ge +4, Ru +4, Pb +4 and F -1.

Local structure and the atoms' vibrations of polymorph S150: near contacts, from the learned potential's harmonic phonons
| Pair | Contacts in the primitive cell | Mean length (Å) | Static variance (Å²) | Thermal σ² at 20 K (Å²) | At 300 K | Range of lengths (Å) | Range of σ² at 300 K |
| --- | --- | --- | --- | --- | --- | --- | --- |
| Ge–F | 17 | 1.780 | 0.0032 | 0.0020 | 0.0026 | 1.678 to 1.885 | 0.0015 to 0.0040 |
| Ru–F | 18 | 1.881 | 0.0048 | 0.0018 | 0.0021 | 1.789 to 2.020 | 0.0015 to 0.0032 |
| Hg–F from 2.23 Å | 13 | 2.332 | 0.0055 | 0.0037 | 0.0134 | 2.234 to 2.505 | 0.0070 to 0.0362 |
| Hg–F from 2.71 Å | 1 | 2.710 | 0.0000 | 0.0061 | 0.0341 | 2.710 to 2.710 | 0.0341 to 0.0341 |
| Hg–F from 2.92 Å | 1 | 2.921 | 0.0000 | 0.0223 | 0.2388 | 2.921 to 2.921 | 0.2388 to 0.2388 |
| Pb–F | 27 | 2.215 | 0.0455 | 0.0029 | 0.0082 | 1.931 to 2.567 | 0.0017 to 0.0477 |

The atoms' vibrations in S150, where β is the reduced partition function ratio for a nominal isotope one unit heavier than the element's mean mass
| Element | Kinetic energy at 300 K (meV) | Mean force constant (N/m) | 1000 ln β per mass unit at 300 K | At 600 K |
| --- | --- | --- | --- | --- |
| F | 48.26 | 159 | 18.35 | 4.96 |
| Ge | 48.57 | 635 | 5.14 | 1.40 |
| Ru | 48.06 | 846 | 3.52 | 0.96 |
| Hg | 39.55 | 125 | 0.15 | 0.04 |
| Pb | 40.97 | 388 | 0.41 | 0.11 |

Limits and warnings
The motion is harmonic, so the peaks are symmetric. These values have no error bar of their own.
For these phonons DFT's structure of S150 was relaxed afresh in the learned potential, which changed it by 2.4% in volume and up to 0.58 Å in an atom's place. The phonons are those of the result, which can differ from the search's structure too.
With the force constants interpolated between the supercell's own wave vectors, S150 has imaginary modes down to 0.27i THz, which are left out of any sum that meets them. At q = (1/8, 0, 1/2) in the conventional cell's reciprocal axes, interpolation gives 0.27i THz, and a supercell that holds that wave vector gives 0.42 THz. So that mode is an artefact of the interpolation.
The potential has no spins, so magnetic order, its heat capacity and its coupling to the lattice are left out.
In S150 64% of the rms force at 600 K isn't harmonic, so its values at that temperature and above are rough.
For Hg in S150 61% of the rms force isn't harmonic at 300 K, so that element's motion is rough from there.
No separate long-range electric term is added to the phonons, so the splitting of longitudinal from transverse optical modes is missing at Γ and rough near it.
The Hg–F shell has no clear end, as the next distance after 2.921 Å is 3.313 Å.
Neutrons are strongly absorbed by natural Hg, and that absorption is left out.

Wall time and hardware
The phonons, the pair distributions and the neutron spectra together, in the learned potential, for S150 (56 atoms in the cell): 49 s on one H100 and 20 CPU cores, both shared with up to five other calculations.
